# The filling of voids for S1: LiGaPdI4

Its self-consistent runs, the preliminary ones and those for corrections included. Energies and band edges depend on the cutoff and k-points, and different programs and functionals share no zero
| Program | Functional | Cutoff (eV) | Cell | Å³/atom | k-points | Energy (eV) | Pressure (GPa) | Largest force (eV/Å) |
| --- | --- | --- | --- | --- | --- | --- | --- | --- |
| VASP | r2scan+rvv10 (spin) | 500 | Li4Pd4Ga4I16 | 30.768 | 4 | −553.14455 |  | 0.0492 |
| VASP | r2scan+rvv10 | 600 | Li4Pd4Ga4I16 | 30.437 | 4 | −553.23378 | 0.070 | 0.0155 |
| VASP | r2scan+rvv10 | 600 | Li4Pd4Ga4I16 | 30.437 | 10 | −553.24493 | 0.050 | 0.0176 |
| VASP | r2scan+rvv10 (spin) | 500 | Li4Pd4Ga4I16H4 | 33.854 | 4 | −564.94375 |  | 0.3125 |
| VASP | r2scan+rvv10 | 600 | Li4Pd4Ga4I16H4 | 31.318 | 3 | −565.34736 | 0.002 | 0.0194 |
| VASP | r2scan+rvv10 | 600 | Li4Pd4Ga4I16H4 | 31.335 | 3 | −565.36330 | −0.049 | 0.0149 |
| VASP | r2scan+rvv10 (spin) | 500 | Li4Pd4Ga4I16H4 | 31.360 | 4 | −564.03116 |  | 0.4204 |
| VASP | r2scan+rvv10 | 600 | Li4Pd4Ga4I16H4 | 29.353 | 4 | −565.34469 | −0.146 | 0.0826 |
| VASP | r2scan+rvv10 | 600 | Li4Pd4Ga4I16H4 | 29.088 | 4 | −565.37906 | −0.023 | 0.0376 |
| VASP | r2scan+rvv10 (spin) | 500 | Li4Pd4Ga4I16H4 | 29.088 | 4 | −565.27864 |  | 0.0196 |
| VASP | r2scan+rvv10 | 600 | Li4Pd4Ga4I16H4 | 29.061 | 4 | −565.38185 | 0.001 | 0.0036 |
| VASP | r2scan+rvv10 | 600 | Li4Pd4Ga4I16H4 | 29.086 | 12 | −565.38124 | −0.001 | 0.0083 |
| VASP | r2scan+rvv10 (spin) | 500 | H2 | 11.780 | 30 | −6.81535 |  | 0.0908 |
| VASP | r2scan+rvv10 | 600 | H2 | 12.342 | 18 | −6.82594 | −0.005 | 0.0026 |
| VASP | r2scan+rvv10 | 600 | H2 | 92.853 | 18 | −6.81724 | 0.263 | 0.1970 |
| VASP | r2scan+rvv10 | 600 | H2 | 10.057 | 6 | −6.82738 | 0.070 | 0.0502 |
| VASP | r2scan+rvv10 | 600 | H2 | 85.099 | 22 | −6.81689 | 0.276 | 0.1751 |
| VASP | r2scan+rvv10 | 600 | H2 | 10.129 | 6 | −6.82746 | 0.057 | 0.0479 |
| VASP | r2scan+rvv10 (spin) | 500 | Li1I1 | 26.575 | 10 | −31.13830 |  | 0.0000 |
| VASP | r2scan+rvv10 | 600 | Li1I1 | 26.802 | 8 | −31.13117 | −0.007 | 0.0000 |
| VASP | r2scan+rvv10 | 600 | Li1I1 | 26.802 | 20 | −31.14551 | −0.154 | 0.0000 |
| VASP | r2scan+rvv10 (spin) | 500 | Ga2H2Pd6 | 12.285 | 12 | −159.65191 |  | 0.0136 |
| VASP | r2scan+rvv10 | 600 | Ga2H2Pd6 | 12.171 | 15 | −159.73268 | −0.022 | 0.0092 |
| VASP | r2scan+rvv10 (spin) | 500 | Ga2H2Pd6 | 12.171 | 30 | −159.70790 |  | 0.0001 |
| VASP | r2scan+rvv10 | 500 | Ga2H2Pd6 | 12.171 | 30 | −159.70791 |  | 0.0002 |
| VASP | r2scan+rvv10 | 600 | Ga2H2Pd6 | 12.171 | 48 | −159.76731 | −0.097 | 0.0009 |
| VASP | r2scan+rvv10 (spin) | 500 | Li4Ga4I16 | 39.202 | 5 | −469.68054 |  | 0.0755 |
| VASP | r2scan+rvv10 | 600 | Li4Ga4I16 | 36.425 | 3 | −469.87655 | −0.031 | 0.0133 |
| VASP | r2scan+rvv10 | 600 | Li4Ga4I16 | 36.425 | 11 | −469.93204 | −0.075 | 0.0184 |
| VASP | r2scan+rvv10 | 600 | Li4Pd4Ga4I16H4 | 29.086 | 7 | −565.38196 | −0.019 | 0.0082 |
